# A search for the whole electrode reaction for S1: Y2Ta2Po

Its self-consistent runs, the preliminary ones and those for corrections included. Energies and band edges depend on the cutoff and k-points, and different programs and functionals share no zero. More runs aren't shown, and the results use them
| Program | Functional | Cutoff (eV) | Cell | Å³/atom | k-points | Energy (eV) | Pressure (GPa) | Largest force (eV/Å) |
| --- | --- | --- | --- | --- | --- | --- | --- | --- |
| VASP | r2scan+rvv10 (spin) | 500 | Ta30 | 18.439 | 5 | −1521.45746 |  | 0.0846 |
| VASP | r2scan+rvv10 | 600 | Ta30 | 18.267 | 7 | −1521.84155 | −0.011 | 0.0128 |
| VASP | r2scan+rvv10 (spin) | 500 | Ta30 | 18.267 | 12 | −1521.55462 |  | 0.0530 |
| VASP | r2scan+rvv10 | 500 | Ta30 | 18.267 | 12 | −1521.55464 |  | 0.0527 |
| VASP | r2scan+rvv10 | 600 | Ta30 | 18.267 | 18 | −1521.74567 | −0.029 | 0.0365 |
| VASP | r2scan+rvv10 (spin) | 500 | Y2 | 33.668 | 15 | −40.14551 |  | 0.0000 |
| VASP | r2scan+rvv10 (spin) | 600 | Y2 | 33.427 | 30 | −40.15841 | −0.015 | 0.0000 |
| VASP | r2scan+rvv10 | 500 | Y2 | 33.427 | 64 | −40.06136 |  | 0.0000 |
| VASP | r2scan+rvv10 (spin) | 500 | Y2 | 33.427 | 64 | −40.15901 |  | 0.0000 |
| VASP | r2scan+rvv10 (spin) | 500 | Y2 | 33.427 | 64 | −40.09017 |  | 0.0000 |
| VASP | r2scan+rvv10 (spin) | 500 | Y4 | 33.427 | 80 | −80.14582 |  | 0.0040 |
| VASP | r2scan+rvv10 (spin) | 500 | Y2 | 33.427 | 64 | −40.15663 |  | 0.0000 |
| VASP | r2scan+rvv10 (spin) | 500 | Y4 | 33.427 | 58 | −80.29030 |  | 0.0071 |
| VASP | r2scan+rvv10 (spin) | 500 | Y2 | 33.427 | 80 | −40.15656 |  | 0.0000 |
| VASP | r2scan+rvv10 (spin) | 500 | Y4 | 33.427 | 80 | −80.12735 |  | 0.0000 |
| VASP | r2scan+rvv10 (spin) | 600 | Y2 | 33.427 | 135 | −40.15582 | −0.017 | 0.0000 |
